# A search for the first reaction for F2-1: Mn2Zn3Cu2Ni2Cl18

Its self-consistent runs, the preliminary ones and those for corrections included. Energies and band edges depend on the cutoff and k-points, and different programs and functionals share no zero
| Program | Functional | Cutoff (eV) | Cell | Å³/atom | k-points | Energy (eV) | Pressure (GPa) | Largest force (eV/Å) |
| --- | --- | --- | --- | --- | --- | --- | --- | --- |
| VASP | r2scan+rvv10 (spin) | 500 | Cu1Cl2 | 23.128 | 25 | −24.36504 |  | 0.0871 |
| VASP | r2scan+rvv10 (spin) | 600 | Cu1Cl2 | 21.178 | 25 | −24.38651 | 0.010 | 0.0034 |
| VASP | r2scan+rvv10 (spin) | 600 | Cu1Cl2 | 21.162 | 25 | −24.38641 | 0.023 | 0.0008 |
| VASP | r2scan+rvv10 (spin) | 600 | Cu1Cl2 | 21.162 | 138 | −24.38654 | 0.097 | 0.0012 |
| VASP | r2scan+rvv10 | 500 | Cu1Cl2 | 21.162 | 41 | −24.13632 |  | 0.0253 |
| VASP | r2scan+rvv10 (spin) | 500 | Cu1Cl2 | 21.162 | 41 | −24.38835 |  | 0.0020 |
| VASP | r2scan+rvv10 (spin) | 500 | Cu2Cl4 | 21.162 | 34 | −48.74661 |  | 0.0020 |
| VASP | r2scan+rvv10 (spin) | 500 | Cu2Cl4 | 21.162 | 25 | −48.77505 |  | 0.0049 |
| VASP | r2scan+rvv10 (spin) | 500 | Cu2Cl4 | 21.162 | 32 | −48.78575 |  | 0.0073 |
| VASP | r2scan+rvv10 (spin) | 500 | Cu1Cl2 | 21.162 | 60 | −24.38833 |  | 0.0021 |
| VASP | r2scan+rvv10 (spin) | 500 | Cu2Cl4 | 21.162 | 37 | −48.75330 |  | 0.0093 |
| VASP | r2scan+rvv10 (spin) | 500 | Cu1Cl2 | 21.162 | 46 | −24.38836 |  | 0.0016 |
| VASP | r2scan+rvv10 (spin) | 600 | Cu2Cl4 | 21.162 | 58 | −48.78255 | 0.056 | 0.0100 |
| VASP | r2scan+rvv10 (spin) | 500 | Mn1Cl2 | 24.195 | 10 | −32.47869 |  | 0.0380 |
| VASP | r2scan+rvv10 (spin) | 600 | Mn1Cl2 | 22.569 | 8 | −32.50898 | 0.082 | 0.0157 |
| VASP | r2scan+rvv10 (spin) | 600 | Mn1Cl2 | 22.554 | 8 | −32.50902 | −0.001 | 0.0007 |
| VASP | r2scan+rvv10 (spin) | 500 | Mn2Cl4 | 22.554 | 13 | −64.99448 |  | 0.0136 |
| VASP | r2scan+rvv10 (spin) | 500 | Mn1Cl2 | 22.554 | 10 | −32.49601 |  | 0.0039 |
| VASP | r2scan+rvv10 (spin) | 500 | Mn2Cl4 | 22.554 | 8 | −64.99305 |  | 0.0037 |
| VASP | r2scan+rvv10 (spin) | 500 | Mn1Cl2 | 22.554 | 16 | −32.49589 |  | 0.0043 |
| VASP | r2scan+rvv10 (spin) | 500 | Mn2Cl4 | 22.554 | 21 | −64.99572 |  | 0.0138 |
| VASP | r2scan+rvv10 (spin) | 500 | Mn1Cl2 | 22.554 | 20 | −32.49610 |  | 0.0046 |
| VASP | r2scan+rvv10 (spin) | 500 | Mn4Cl8 | 22.554 | 13 | −129.99319 |  | 0.0294 |
| VASP | r2scan+rvv10 (spin) | 600 | Mn1Cl2 | 22.554 | 40 | −32.50901 | 0.148 | 0.0009 |
| VASP | r2scan+rvv10 (spin) | 500 | Ni1Cl2 | 21.144 | 12 | −27.15628 |  | 0.0125 |
| VASP | r2scan+rvv10 (spin) | 600 | Ni1Cl2 | 19.672 | 8 | −27.21132 | −0.010 | 0.0004 |
| VASP | r2scan+rvv10 | 500 | Ni1Cl2 | 19.672 | 12 | −25.72773 |  | 0.2777 |
| VASP | r2scan+rvv10 (spin) | 500 | Ni1Cl2 | 19.672 | 12 | −27.17567 |  | 0.0002 |
| VASP | r2scan+rvv10 (spin) | 500 | Ni2Cl4 | 19.672 | 18 | −54.31034 |  | 0.0279 |
| VASP | r2scan+rvv10 (spin) | 500 | Ni1Cl2 | 19.672 | 14 | −27.17697 |  | 0.0002 |
| VASP | r2scan+rvv10 (spin) | 500 | Ni2Cl4 | 19.672 | 8 | −54.35532 |  | 0.0013 |
| VASP | r2scan+rvv10 (spin) | 500 | Ni1Cl2 | 19.672 | 16 | −27.17627 |  | 0.0001 |
| VASP | r2scan+rvv10 (spin) | 500 | Ni2Cl4 | 19.672 | 21 | −54.31431 |  | 0.0327 |
| VASP | r2scan+rvv10 (spin) | 500 | Ni1Cl2 | 19.672 | 20 | −27.17695 |  | 0.0000 |
| VASP | r2scan+rvv10 (spin) | 500 | Ni4Cl8 | 19.672 | 5 | −108.70873 |  | 0.0063 |
| VASP | r2scan+rvv10 (spin) | 500 | Ni1Cl2 | 19.672 | 17 | −27.17619 |  | 0.0001 |
| VASP | r2scan+rvv10 (spin) | 600 | Ni1Cl2 | 19.672 | 49 | −27.21200 | 0.078 | 0.0010 |
| VASP | r2scan+rvv10 (spin) | 500 | Zn2Cl4 | 25.103 | 9 | −48.35465 |  | 0.0383 |
| VASP | r2scan+rvv10 | 600 | Zn2Cl4 | 23.543 | 6 | −48.38713 | 0.011 | 0.0022 |
| VASP | r2scan+rvv10 | 600 | Zn2Cl4 | 23.543 | 24 | −48.38867 | 0.087 | 0.0029 |
| VASP | r2scan+rvv10 (spin) | 500 | Ni2Cl4 | 21.002 | 14 | −53.88133 |  | 0.4537 |
| VASP | r2scan+rvv10 (spin) | 600 | Ni2Cl4 | 19.612 | 13 | −54.42179 | 0.090 | 0.0096 |
| VASP | r2scan+rvv10 (spin) | 600 | Ni2Cl4 | 19.647 | 12 | −54.42086 | 0.012 | 0.0017 |
| VASP | r2scan+rvv10 | 500 | Ni2Cl4 | 19.647 | 15 | −51.39817 |  | 0.2495 |
| VASP | r2scan+rvv10 (spin) | 500 | Ni2Cl4 | 19.647 | 15 | −54.35224 |  | 0.0032 |
| VASP | r2scan+rvv10 (spin) | 500 | Ni2Cl4 | 19.647 | 15 | −54.31040 |  | 0.0292 |
| VASP | r2scan+rvv10 (spin) | 500 | Ni4Cl8 | 19.647 | 11 | −108.63902 |  | 0.0171 |
| VASP | r2scan+rvv10 (spin) | 500 | Ni2Cl4 | 19.647 | 18 | −54.35334 |  | 0.0021 |
| VASP | r2scan+rvv10 (spin) | 500 | Ni4Cl8 | 19.647 | 10 | −108.71392 |  | 0.0002 |
| VASP | r2scan+rvv10 (spin) | 500 | Ni2Cl4 | 19.647 | 18 | −54.35302 |  | 0.0032 |
| VASP | r2scan+rvv10 (spin) | 600 | Ni4Cl8 | 19.535 | 6 | −108.85327 | 0.022 | 0.0025 |
| VASP | r2scan+rvv10 (spin) | 600 | Ni2Cl4 | 19.647 | 52 | −54.42253 | 0.051 | 0.0028 |
| VASP | r2scan+rvv10 (spin) | 500 | Ni2Cl4 | 21.002 | 39 | −53.88188 |  | 0.4531 |
| VASP | r2scan+rvv10 (spin) | 500 | Ni2Cl4 | 21.002 | 39 | −53.84478 |  | 0.4427 |
| VASP | r2scan+rvv10 (spin) | 500 | Ni4Cl8 | 21.002 | 21 | −107.77174 |  | 0.4533 |
| VASP | r2scan+rvv10 (spin) | 500 | Ni2Cl4 | 21.002 | 39 | −53.88163 |  | 0.4532 |
| VASP | r2scan+rvv10 (spin) | 500 | Zn12Cl24 | 26.457 | 4 | −289.82861 |  | 0.0721 |
| VASP | r2scan+rvv10 | 600 | Zn12Cl24 | 23.896 | 3 | −290.23111 | 0.047 | 0.0148 |
| VASP | r2scan+rvv10 | 600 | Zn12Cl24 | 23.896 | 11 | −290.23550 | 0.094 | 0.0148 |
| VASP | r2scan+rvv10 (spin) | 500 | Mn2Ni1Cl6 | 24.417 | 12 | −91.94048 |  | 0.0284 |
| VASP | r2scan+rvv10 (spin) | 600 | Mn2Ni1Cl6 | 21.600 | 9 | −92.13136 | 0.018 | 0.0111 |
| VASP | r2scan+rvv10 (spin) | 600 | Mn2Ni1Cl6 | 21.564 | 9 | −92.13244 | 0.001 | 0.0052 |
| VASP | r2scan+rvv10 (spin) | 500 | Mn2Ni1Cl6 | 21.564 | 9 | −92.07556 |  | 0.0645 |
| VASP | r2scan+rvv10 (spin) | 500 | Mn2Ni1Cl6 | 21.564 | 9 | −92.06991 |  | 0.0104 |
| VASP | r2scan+rvv10 (spin) | 500 | Mn2Ni1Cl6 | 21.564 | 9 | −92.06835 |  | 0.0238 |
| VASP | r2scan+rvv10 (spin) | 500 | Mn4Ni2Cl12 | 21.564 | 10 | −184.13516 |  | 0.0353 |
| VASP | r2scan+rvv10 (spin) | 500 | Mn2Ni1Cl6 | 21.564 | 13 | −92.07008 |  | 0.0103 |
| VASP | r2scan+rvv10 (spin) | 600 | Mn2Ni1Cl6 | 21.564 | 36 | −92.13940 | 0.052 | 0.0523 |
| VASP | r2scan+rvv10 (spin) | 500 | Mn2Ni1Cl6 | 24.417 | 20 | −91.94127 |  | 0.0288 |
| VASP | r2scan+rvv10 (spin) | 500 | Mn2Ni1Cl6 | 24.417 | 20 | −91.94570 |  | 0.0640 |
| VASP | r2scan+rvv10 (spin) | 500 | Mn2Ni1Cl6 | 24.417 | 20 | −91.93952 |  | 0.0366 |
| VASP | r2scan+rvv10 | 600 | O1H2 | 650.000 | 1 | −15.06425 | −0.002 | 0.0013 |
| VASP | r2scan+rvv10 | 600 | O1H2 | 650.000 | 1 | −15.06427 | −0.002 | 0.0012 |
| VASP | r2scan+rvv10 (spin) | 500 | H24O12 | 7.553 | 6 | −189.25167 |  | 0.1471 |
| VASP | r2scan+rvv10 | 600 | H24O12 | 7.623 | 6 | −189.36404 | 0.038 | 0.0119 |
| VASP | r2scan+rvv10 | 600 | H24O12 | 7.623 | 16 | −189.36406 | −0.232 | 0.0119 |
| VASP | r2scan+rvv10 (spin) | 500 | H24O12 | 7.799 | 6 | −189.14530 |  | 0.1302 |
| VASP | r2scan+rvv10 | 600 | H24O12 | 7.701 | 6 | −189.29031 | 0.011 | 0.0062 |
| VASP | r2scan+rvv10 | 600 | H24O12 | 7.701 | 18 | −189.29003 | −0.193 | 0.0065 |
| VASP | r2scan+rvv10 (spin) | 500 | H8O4 | 6.227 | 12 | −63.04217 |  | 0.1829 |
| VASP | r2scan+rvv10 | 600 | H8O4 | 6.064 | 12 | −63.09340 | 0.126 | 0.0226 |
| VASP | r2scan+rvv10 | 600 | H8O4 | 6.064 | 40 | −63.09294 | −0.169 | 0.0225 |
| VASP | r2scan+rvv10 (spin) | 500 | Mn4H8Cl8O4 | 16.004 | 8 | −193.48730 |  | 0.0450 |
| VASP | r2scan+rvv10 (spin) | 600 | Mn4H8Cl8O4 | 15.327 | 6 | −193.61956 | 0.071 | 0.0133 |
| VASP | r2scan+rvv10 (spin) | 500 | Mn4H8Cl8O4 | 15.327 | 8 | −193.52674 |  | 0.0652 |
| VASP | r2scan+rvv10 (spin) | 500 | Mn4H8Cl8O4 | 15.327 | 8 | −193.53264 |  | 0.0665 |
| VASP | r2scan+rvv10 (spin) | 500 | Mn4H8Cl8O4 | 15.327 | 8 | −193.53624 |  | 0.0718 |
| VASP | r2scan+rvv10 (spin) | 600 | Mn4H8Cl8O4 | 15.327 | 18 | −193.62396 | 0.111 | 0.0138 |
| VASP | r2scan+rvv10 (spin) | 500 | Mn1H4Cl2O2 | 13.809 | 16 | −64.14022 |  | 0.0923 |
| VASP | r2scan+rvv10 (spin) | 600 | Mn1H4Cl2O2 | 12.568 | 12 | −64.23467 | −0.014 | 0.0023 |
| VASP | r2scan+rvv10 (spin) | 600 | Mn1H4Cl2O2 | 12.541 | 12 | −64.23466 | −0.013 | 0.0015 |
| VASP | r2scan+rvv10 (spin) | 500 | Mn2H8Cl4O4 | 12.541 | 9 | −128.40732 |  | 0.0873 |
| VASP | r2scan+rvv10 (spin) | 500 | Mn1H4Cl2O2 | 12.541 | 17 | −64.20162 |  | 0.0743 |
| VASP | r2scan+rvv10 (spin) | 500 | Mn1H4Cl2O2 | 12.541 | 16 | −64.20151 |  | 0.0739 |
| VASP | r2scan+rvv10 (spin) | 600 | Mn1H4Cl2O2 | 12.541 | 60 | −64.23494 | −0.014 | 0.0015 |
| VASP | r2scan+rvv10 (spin) | 500 | Mn1H4Cl2O2 | 13.809 | 60 | −64.13539 |  | 0.0933 |
| VASP | r2scan+rvv10 (spin) | 500 | Mn2H8Cl4O4 | 13.809 | 32 | −128.28860 |  | 0.0943 |
| VASP | r2scan+rvv10 (spin) | 600 | Mn2H8Cl4O4 | 12.537 | 8 | −128.48317 | −0.021 | 0.0037 |
| VASP | r2scan+rvv10 (spin) | 600 | Mn2H8Cl4O4 | 12.508 | 8 | −128.48362 | −0.008 | 0.0021 |
